# Thermal conductivity of the lattice: NaLi6Cr8CuO28, polymorph S38

The nominal charges in NaLi6Cr8CuO28 are Na +1, Li +1, Cr +6, Cu +1 and O -2.

Thermal conductivity of the lattice of polymorph S38, from three-phonon and isotope scattering in the learned potential (phono3py, relaxation times, with the terms between branches)
| T (K) | Mean over directions (W/(m K)) | Share from coherence between branches |
| --- | --- | --- |
| 100 | 0.640 | 35% |
| 200 | 0.617 | 68% |
| 300 | 0.656 | 78% |
| 600 | 0.738 | 88% |
| 900 | 0.781 | 92% |

At 300 K, in W/(m K)
| Mean | Error bar | Along a | Along b | Along c | Mean with 30 nm grains |
| --- | --- | --- | --- | --- | --- |
| 0.66 | ±0.09 | 0.682 | 0.654 | 0.640 | 0.642 |

Sources of the error bar of S38, added in quadrature
| Source | Arithmetic | Change (W/(m K)) |
| --- | --- | --- |
| Mesh, carried on to an endless one | (0.656 − 0.636)/(∛(90/48) − 1) | 0.086 |
| Range of the constants | 0.642 − 0.636 | 0.006 |

Diffusivity κ/C and effusivity √(κC) of S38, from the mean conductivity and the harmonic heat capacity
| T (K) | κ (W/(m K)) | C (MJ/(m³ K)) | Diffusivity (mm²/s) | Effusivity (W √s/(m² K)) |
| --- | --- | --- | --- | --- |
| 100 | 0.640 | 1.15 | 0.556 | 860 |
| 300 | 0.656 | 2.44 | 0.269 | 1260 |
| 600 | 0.738 | 2.99 | 0.247 | 1480 |

The modes of S38 at 300 K, with medians weighted by the heat carried as particles
| Median frequency (THz) | Speed (km/s) | Lifetime (ps) | Mean free path (nm) |
| --- | --- | --- | --- |
| 1.6 | 1.35 | 0.98 | 1.2 |

Anharmonicity of S38
| T (K) | Width ÷ frequency, capped at 100%, mean by heat capacity | Heat capacity in overdamped modes | Anharmonic share of the rms force |
| --- | --- | --- | --- |
| 100 | 2.9% | 0.0% | 18% |
| 300 | 7.8% | 0.0% | 29% |
| 600 | 14.0% | 0.0% | 46% |

Limits and warnings
The bar is the mean's alone, and covers the mesh and the range of the third-order constants, but those constants weren't tested against DFT for S38. It doesn't cover the harmonic supercell's size, four-phonon scattering, the shift of frequencies with temperature or defects, which may matter more.
In S38 46% of the rms force at 600 K isn't harmonic, so its values at that temperature and above are rough.
For Cu in S38 40% of the rms force isn't harmonic at 100 K, so that element's motion is rough from there.
No separate long-range electric term is added to the phonons, so the splitting of longitudinal from transverse optical modes is missing at Γ and rough near it.
The values are for a perfect crystal, and assume that the phase survives at each temperature.

Wall time and hardware
The test of anharmonicity, the third-order constants and phono3py's three runs, in the learned potential, for S38 (44 atoms in the cell): 1,166 s on one H100 and 20 CPU cores, both shared with up to five other calculations.


The terms between branches here have Lorentzian lines, which overstate the pairs of modes that lie far apart in frequency. A rough
  test took the modes as damped oscillators instead, with 16 wave vectors, a small supercell and the widths found before. At 300 K
  it lowers the mean conductivity of S38 by 10%, or 11% in the worst direction. So the values with Lorentzians are probably too
  high by about that much, which their bars don't cover.

